# Charges and bonding: PtPb3Cl10, polymorph S7

Calculated with VASP (r²SCAN+rVV10, r²SCAN and HSE06).

The nominal charges in PtPb3Cl10 are Pt +4, Pb +2 and Cl -1.

Charges and bonding of PtPb3Cl10 in polymorph S7
Structure: S7 (P-1), 28 atoms
Method: Bader basins of the density in r²SCAN with rVV10, by critic2

Bader charges (e) and basin volumes (Å³), as each element's mean (± is the change with lighter settings and to HSE06, and at least 0.01)
Pt: +1.05 ± 0.01, nominal charge +4, volume 14.2
Pb: +1.35 ± 0.04, nominal charge +2, volume 23.8, sites from +1.34 to +1.37
Cl: -0.51 ± 0.01, nominal charge -1, volume 26.8, sites from -0.69 to -0.37
Nominal charges are assumed with the formula, for every polymorph alike, and need not be this structure's oxidation states

Hirshfeld charges (e), as each element's mean
Pt +0.35, Pb +0.44, Cl -0.17

Least density on the line between neighbours (e/Å³), as a mean, with their mean distance and the ELF there
Pt–Cl: 0.68 at 2.33 Å, ELF 0.37
Pb–Cl: 0.17 at 3.05 Å, ELF 0.13

Range of the smooth density's electrostatic energy at the nuclei, among each element's sites (eV; not core levels: no exchange, correlation or one-centre terms)
Pt 0.00, Pb 0.46, Cl 1.25

Wall time and hardware
Rough PBE steps, only to start the orbitals (for the charges), in VASP at 600 eV, 28 atoms of S7 (P-1), 14 k-points, 162 bands: 173 s on 60 CPU cores (Intel(R) Xeon(R) Processor)
r²SCAN+rVV10, self-consistent (for the charges), in VASP at 600 eV, 28 atoms of S7 (P-1), 14 k-points, 162 bands: 255 s on 60 CPU cores (Intel(R) Xeon(R) Processor)
r²SCAN+rVV10, ELF of converged orbitals (for the charges), in VASP at 600 eV, 28 atoms of S7 (P-1), 14 k-points, 165 bands: 14 s on 60 CPU cores (Intel(R) Xeon(R) Processor)
Rough PBE steps, only to start the orbitals (for the charges' error bars), in VASP at 500 eV, 28 atoms of S7 (P-1), 8 k-points, 165 bands: 68 s on 60 CPU cores (AMD EPYC)
r²SCAN, self-consistent (for the charges' error bars), in VASP at 500 eV, 28 atoms of S7 (P-1), 8 k-points, 165 bands: 79 s on 60 CPU cores (AMD EPYC)
HSE06, self-consistent from converged r²SCAN orbitals (for the charges' error bars), in VASP at 500 eV, 28 atoms of S7 (P-1), 8 k-points, 150 bands: 1509 s on 60 CPU cores (AMD EPYC)
Bader basins in critic2, 28 atoms of S7 (P-1), grid 144×144×144: 13.7 s with 16 CPU threads (Intel(R) Xeon(R) Processor)
Hirshfeld charges in critic2, 28 atoms of S7 (P-1), grid 144×144×144: 17.6 s with 16 CPU threads (Intel(R) Xeon(R) Processor)
